# HSE06 under pressure for S134: LiPa2Cr6CuO24

Its self-consistent runs, the preliminary ones and those for corrections included. Energies and band edges depend on the cutoff and k-points, and different programs and functionals share no zero. A gap that is reported also takes in k-points off these meshes
| Program | Functional | Cutoff (eV) | Cell | Å³/atom | k-points | Energy (eV) | Band edges on its mesh (eV) | Pressure (GPa) | Largest force (eV/Å) |
| --- | --- | --- | --- | --- | --- | --- | --- | --- | --- |
| Our DFT code | r2scan+rvv10 | 500 | Li1Cu1Cr6Pa2O24 | 13.186 | 50 | −68084.57274 | 6.1771 6.8774 | 0.029 | 0.0021 |
| Our DFT code | r2scan+rvv10 | 500 | Li1Cu1Cr6Pa2O24 | 13.319 | 50 | −68084.55964 | 6.0386 6.7554 | −0.489 | 0.0022 |
| Our DFT code | r2scan+rvv10 | 500 | Li1Cu1Cr6Pa2O24 | 13.319 | 50 | −68084.56454 | 6.0480 6.7522 | −0.382 | 0.0025 |
| Our DFT code | r2scan+rvv10 | 500 | Li1Cu1Cr6Pa2O24 | 13.319 | 50 | −68084.56068 | 6.0439 6.7505 | −0.508 | 0.0010 |
| Our DFT code | r2scan+rvv10 | 500 | Li1Cu1Cr6Pa2O24 | 13.186 | 50 | −68084.56511 | 6.1761 6.8778 | −0.023 | 0.0007 |
| Our DFT code | r2scan+rvv10 | 500 | Li1Cu1Cr6Pa2O24 | 13.186 | 50 | −68084.56420 | 6.1704 6.8784 | 0.076 | 0.0013 |
| Our DFT code | r2scan+rvv10 | 500 | Li1Cu1Cr6Pa2O24 | 13.186 | 50 | −68084.56320 | 6.1754 6.8825 | 0.006 | 0.0020 |
| Our DFT code | r2scan+rvv10 | 500 | Li1Cu1Cr6Pa2O24 | 12.925 | 50 | −68084.54412 | 6.4478 7.1326 | 1.045 | 0.0014 |
| Our DFT code | r2scan+rvv10 | 500 | Li1Cu1Cr6Pa2O24 | 13.453 | 50 | −68084.54801 | 5.9113 6.6295 | −0.855 | 0.0016 |
| Our DFT code | r2scan+rvv10 | 500 | Li1Cu1Cr6Pa2O24 | 12.925 | 50 | −68084.54402 | 6.4474 7.1327 | 1.043 | 0.0012 |
| Our DFT code | r2scan+rvv10 | 500 | Li1Cu1Cr6Pa2O24 | 13.453 | 50 | −68084.54815 | 5.9117 6.6294 | −0.857 | 0.0015 |
| Our DFT code | hse06 | 500 | Li1Cu1Cr6Pa2O24 | 13.186 | 10 | −68000.92864 | 5.8430 7.2622 |  |  |
| Our DFT code | r2scan+rvv10 | 500 | Li1Cu1Cr6Pa2O24 | 12.925 | 31 | −68084.54412 | 6.4400 7.1379 |  |  |
| Our DFT code | r2scan+rvv10 | 500 | Li1Cu1Cr6Pa2O24 | 13.186 | 31 | −68084.57269 | 6.1701 6.8826 |  |  |
| Our DFT code | r2scan+rvv10 | 500 | Li1Cu1Cr6Pa2O24 | 13.453 | 31 | −68084.54817 | 5.9051 6.6337 |  |  |
| Our DFT code | hse06 | 500 | Li1Cu1Cr6Pa2O24 | 12.925 | 10 | −68000.77991 | 6.1202 7.5248 |  |  |
| Our DFT code | hse06 | 500 | Li1Cu1Cr6Pa2O24 | 13.186 | 10 | −68000.94182 | 5.8495 7.2614 |  |  |
| Our DFT code | hse06 | 500 | Li1Cu1Cr6Pa2O24 | 13.453 | 10 | −68001.05495 | 5.5834 7.0043 |  |  |
